# HSE06 under pressure for F3-1: Mn3VSb3O13

Its self-consistent runs, the preliminary ones and those for corrections included. Energies and band edges depend on the cutoff and k-points, and different programs and functionals share no zero. A gap that is reported also takes in k-points off these meshes
| Program | Functional | Cutoff (eV) | Cell | Å³/atom | k-points | Energy (eV) | Band edges on its mesh (eV) | Pressure (GPa) | Largest force (eV/Å) |
| --- | --- | --- | --- | --- | --- | --- | --- | --- | --- |
| Our DFT code | r2scan+rvv10 (spin) | 500 | Mn6V2Sb6O26 | 11.694 | 46 | −83017.17345 | 10.0711 10.9696 | −0.746 | 0.0019 |
| Our DFT code | r2scan+rvv10 (spin) | 500 | Mn6V2Sb6O26 | 11.811 | 46 | −83017.11197 | 9.8491 10.7643 | −2.197 | 0.0013 |
| Our DFT code | r2scan+rvv10 (spin) | 500 | Mn6V2Sb6O26 | 11.811 | 46 | −83017.12037 | 9.8576 10.7572 | −2.233 | 0.0006 |
| Our DFT code | r2scan+rvv10 (spin) | 500 | Mn6V2Sb6O26 | 11.811 | 46 | −83017.12082 | 9.8792 10.7468 | −2.192 | 0.0015 |
| Our DFT code | r2scan+rvv10 (spin) | 500 | Mn6V2Sb6O26 | 11.694 | 46 | −83017.15121 | 10.0871 10.9736 | −0.656 | 0.0005 |
| Our DFT code | r2scan+rvv10 (spin) | 500 | Mn6V2Sb6O26 | 11.694 | 46 | −83017.15468 | 10.0639 10.9747 | −0.569 | 0.0026 |
| Our DFT code | r2scan+rvv10 (spin) | 500 | Mn6V2Sb6O26 | 11.694 | 46 | −83017.14751 | 10.0539 10.9744 | −0.859 | 0.0020 |
| Our DFT code | r2scan+rvv10 (spin) | 500 | Mn6V2Sb6O26 | 11.462 | 46 | −83017.12780 | 10.4905 11.3974 | 2.297 | 0.0010 |
| Our DFT code | r2scan+rvv10 (spin) | 500 | Mn6V2Sb6O26 | 11.930 | 46 | −83017.04862 | 9.6608 10.5469 | −3.523 | 0.0020 |
| Our DFT code | hse06 (spin) | 500 | Mn6V2Sb6O26 | 11.694 | 7 | −82893.91647 | 8.9841 11.2413 |  |  |
| Our DFT code | r2scan+rvv10 (spin) | 500 | Mn6V2Sb6O26 | 11.462 | 46 | −83017.12780 | 10.4905 11.3974 |  |  |
| Our DFT code | r2scan+rvv10 (spin) | 500 | Mn6V2Sb6O26 | 11.694 | 46 | −83017.17345 | 10.0711 10.9696 |  |  |
| Our DFT code | r2scan+rvv10 (spin) | 500 | Mn6V2Sb6O26 | 11.930 | 46 | −83017.04862 | 9.6608 10.5469 |  |  |
| Our DFT code | hse06 (spin) | 500 | Mn6V2Sb6O26 | 11.462 | 7 | −82893.78023 | 9.4318 11.7104 |  |  |
| Our DFT code | hse06 (spin) | 500 | Mn6V2Sb6O26 | 11.694 | 7 | −82893.92497 | 9.0010 11.2684 |  |  |
| Our DFT code | hse06 (spin) | 500 | Mn6V2Sb6O26 | 11.930 | 7 | −82893.89583 | 8.5773 10.8327 |  |  |
